# A molecule's splitting by DFT for S3: TlPPo3

Its self-consistent runs, the preliminary ones and those for corrections included. Energies and band edges depend on the program, functional, cutoff and k-points. A slab's relaxation and its final run needn't count their band edges from one zero. A gap that is reported also takes in k-points off these meshes. Identical rows are listed once. This build of our DFT code has its own zero of energy, so its totals and levels can't be compared with an earlier build's, and its gaps can differ too
| Program | Functional | Cutoff (eV) | Cell | Å³/atom | k-points | Energy (eV) | Band edges on its mesh (eV) | Pressure (GPa) | Largest force (eV/Å) |
| --- | --- | --- | --- | --- | --- | --- | --- | --- | --- |
| Our DFT code | r2scan | 500 | Tl8P8Po24 | 34.842 | 5 | −149.72568 |  | 0.706 | 0.3075 |
| Our DFT code | r2scan | 500 | Tl8P8Po24 | 35.489 | 16 | −150.10343 |  | −0.000 | 0.0016 |
| Our DFT code | r2scan | 500 | Tl8P8Po24 | 35.423 | 41 | −150.02477 |  | 0.000 | 0.0024 |
| Our DFT code | r2scan | 500 | P8Po24Tl8 | 69.005 | 10 | −147.74712 |  | −0.007 | 0.6133 |
| Our DFT code | r2scan | 500 | P8Po24Tl8 | 69.005 | 10 | −147.75263 |  | −0.001 | 0.5970 |
| Our DFT code | r2scan | 500 | C1O2 | 650.000 | 1 | −25.18333 | −9.4314 −0.4196 | 0.000 | 0.0030 |
| Our DFT code | r2scan | 500 | P8Po24Tl8C1O2 | 64.191 | 6 | −171.45466 |  | 0.134 | 1.0799 |
| Our DFT code | r2scan | 500 | P8Po24Tl8 | 69.005 | 6 | −148.14438 |  | −0.002 | 0.5298 |
| Our DFT code | r2scan | 500 | P8Po24Tl8C1O2 | 64.191 | 6 | −171.02096 |  | 0.073 | 0.6430 |
| Our DFT code | r2scan | 500 | P8Po24Tl8C1O2 | 64.191 | 6 | −171.02459 |  | 0.069 | 0.7179 |
| Our DFT code | r2scan | 500 | P8Po24Tl8C1O2 | 64.191 | 6 | −171.16477 |  | 0.116 | 0.6309 |
| Our DFT code | r2scan | 500 | P8Po24Tl8C1O2 | 64.191 | 6 | −170.90732 |  | 0.103 | 0.6981 |
| Our DFT code | r2scan | 500 | P8Po24Tl8C1O2 | 64.191 | 6 | −170.83487 |  | 0.140 | 0.5356 |
| Our DFT code | r2scan | 500 | P8Po24Tl8C1O2 | 64.191 | 6 | −171.56315 |  | −0.022 | 1.1830 |
| Our DFT code | r2scan | 500 | P8Po24Tl8C1O2 | 64.191 | 6 | −171.58041 |  | 0.012 | 0.5514 |
| Our DFT code | r2scan | 500 | P8Po24Tl8C1O2 | 64.191 | 6 | −171.59348 |  | −0.020 | 1.3624 |
| Our DFT code | r2scan | 500 | P8Po24Tl8C1O2 | 64.191 | 6 | −171.60267 |  | 0.004 | 0.5497 |
| Our DFT code | r2scan | 500 | P8Po24Tl8C1O2 | 64.191 | 6 | −171.60896 |  | −0.010 | 0.5483 |
| Our DFT code | r2scan | 500 | P8Po24Tl8C1O2 | 64.191 | 6 | −171.60381 |  | −0.016 | 0.5449 |
| Our DFT code | r2scan | 500 | P8Po24Tl8C1O2 | 64.191 | 6 | −171.61228 |  | −0.006 | 0.5706 |
| Our DFT code | r2scan | 500 | P8Po24Tl8C1O2 | 64.191 | 6 | −171.60853 |  | −0.004 | 0.5558 |
| Our DFT code | r2scan | 500 | P8Po24Tl8C1O2 | 64.191 | 6 | −171.61033 |  | −0.017 | 0.5637 |
| Our DFT code | r2scan | 500 | P8Po24Tl8C1O2 | 64.191 | 6 | −171.61133 |  | −0.008 | 0.5601 |
| Our DFT code | r2scan | 500 | P8Po24Tl8C1O2 | 64.191 | 6 | −171.63068 |  | −0.015 | 0.5873 |
| Our DFT code | r2scan | 500 | P8Po24Tl8C1O2 | 64.191 | 6 | −171.54882 |  | 0.166 | 1.0589 |
| Our DFT code | r2scan | 500 | P8Po24Tl8C1O2 | 64.191 | 6 | −171.60611 |  | 0.165 | 0.9233 |
| Our DFT code | r2scan | 500 | P8Po24Tl8C1O2 | 64.191 | 6 | −171.60356 |  | 0.143 | 0.8914 |
| Our DFT code | r2scan | 500 | P8Po24Tl8C1O2 | 64.191 | 6 | −171.66066 |  | 0.087 | 1.3078 |
| Our DFT code | r2scan | 500 | P8Po24Tl8C1O2 | 64.191 | 6 | −171.70435 |  | 0.105 | 1.1645 |
| Our DFT code | r2scan | 500 | P8Po24Tl8C1O2 | 64.191 | 6 | −173.38409 |  | −0.017 | 0.5277 |
| Our DFT code | r2scan | 500 | P8Po24Tl8C1O2 | 64.191 | 6 | −173.36407 |  | −0.017 | 0.5190 |
| Our DFT code | r2scan | 500 | P8Po24Tl8C1O2 | 64.191 | 6 | −173.23998 |  | −0.003 | 0.5773 |
| Our DFT code | r2scan | 500 | P8Po24Tl8C1O2 | 64.191 | 6 | −173.20138 |  | 0.020 | 0.5889 |
| Our DFT code | r2scan | 500 | P8Po24Tl8C1O2 | 64.191 | 6 | −173.19835 |  | −0.002 | 0.5955 |
| Our DFT code | r2scan | 500 | P8Po24Tl8C1O2 | 64.191 | 6 | −173.20774 |  | 0.011 | 0.6252 |
| Our DFT code | r2scan | 500 | P8Po24Tl8C1O2 | 64.191 | 6 | −173.17135 |  | 0.049 | 0.5556 |
| Our DFT code | r2scan | 500 | P8Po24Tl8C1O2 | 64.191 | 6 | −173.10457 |  | 0.067 | 0.5797 |
| Our DFT code | r2scan | 500 | P8Po24Tl8C1O2 | 64.191 | 6 | −173.07618 |  | 0.042 | 0.8931 |
| Our DFT code | r2scan | 500 | P8Po24Tl8C1O2 | 64.191 | 6 | −172.78154 |  | 0.168 | 0.6658 |
| Our DFT code | r2scan | 500 | P8Po24Tl8C1O2 | 64.191 | 6 | −172.24308 |  | 0.196 | 1.0603 |
| Our DFT code | r2scan | 500 | P8Po24Tl8C1O2 | 64.191 | 6 | −171.59450 |  | 0.089 | 0.9528 |
| Our DFT code | r2scan | 500 | P8Po24Tl8C1O2 | 64.191 | 6 | −172.01254 |  | 0.064 | 0.7448 |
| Our DFT code | r2scan | 500 | P8Po24Tl8C1O2 | 64.191 | 6 | −172.03291 |  | 0.081 | 0.7124 |
| Our DFT code | r2scan | 500 | P8Po24Tl8C1O2 | 64.191 | 6 | −173.21919 |  | 0.021 | 0.6239 |
| Our DFT code | r2scan | 500 | P8Po24Tl8C1O2 | 64.191 | 6 | −173.22030 |  | 0.020 | 0.6242 |
| Our DFT code | r2scan | 500 | P8Po24Tl8C1O2 | 64.191 | 6 | −173.22772 |  | 0.007 | 0.6318 |
| Our DFT code | r2scan | 500 | P8Po24Tl8C1O2 | 64.191 | 6 | −173.16949 |  | 0.018 | 0.6202 |
| Our DFT code | r2scan | 500 | P8Po24Tl8C1O2 | 64.191 | 6 | −173.19932 |  | 0.016 | 0.6153 |
| Our DFT code | r2scan | 500 | P8Po24Tl8C1O2 | 64.191 | 6 | −172.47704 |  | −0.053 | 0.4630 |
| Our DFT code | r2scan | 500 | P8Po24Tl8C1O2 | 64.191 | 11 | −171.08598 |  | 0.003 | 0.6013 |
| Our DFT code | r2scan | 500 | P8Po24Tl8 | 69.005 | 11 | −147.65386 |  | 0.005 | 0.5344 |
| Our DFT code | r2scan | 500 | P8Po24Tl8 | 69.005 | 6 | −148.23279 |  | −0.039 | 0.4767 |
| Our DFT code | r2scan | 500 | P8Po24Tl8 | 69.005 | 11 | −147.73100 |  | −0.028 | 0.5215 |
| Our DFT code | r2scan | 500 | P8Po24Tl8C1O2 | 64.191 | 11 | −171.91931 |  | −0.041 | 0.5040 |
| Our DFT code | r2scan | 500 | P8Po24Tl8 | 69.005 | 6 | −148.23267 |  | −0.040 | 0.4768 |
| Our DFT code | r2scan | 500 | P8Po24Tl8C1O2 | 64.191 | 6 | −172.01531 |  | −0.136 | 0.1403 |
| Our DFT code | r2scan | 500 | P8Po24Tl8 | 69.005 | 6 | −148.67157 |  | −0.210 | 0.0289 |
| Our DFT code | r2scan | 500 | P8Po24Tl8 | 69.005 | 6 | −148.67195 |  | −0.208 | 0.0300 |
| Our DFT code | r2scan | 500 | P8Po24Tl8C1O2 | 64.191 | 6 | −172.47704 |  | −0.054 | 0.4630 |
| Our DFT code | r2scan | 500 | P8Po24Tl8C1O2 | 64.191 | 6 | −172.88832 |  | −0.176 | 0.0367 |
| Our DFT code | r2scan | 500 | P8Po24Tl8 | 69.005 | 6 | −148.67467 |  | −0.215 | 0.0236 |

Further known sources of error: the slab's atoms that were held still.
